# A pull to the peak of the stress for S6: PtPb3Cl10

Its self-consistent runs. A gap that is reported also takes in k-points off these meshes
| Program | Functional | Cutoff (eV) | Cell | Å³/atom | k-points | Energy (eV) | Band edges on its mesh (eV) | Pressure (GPa) | Largest force (eV/Å) |
| --- | --- | --- | --- | --- | --- | --- | --- | --- | --- |
| Our DFT code | r2scan+rvv10 | 500 | Pb6Pt2Cl20 | 26.717 | 9 | −118261.74767 | 3.5799 5.5959 | −0.118 | 0.0009 |
| Our DFT code | r2scan+rvv10 | 500 | Pb6Pt2Cl20 | 27.038 | 9 | −118261.73490 | 3.4272 5.4797 | −0.424 | 0.0015 |
| Our DFT code | r2scan+rvv10 | 500 | Pb6Pt2Cl20 | 26.919 | 9 | −118261.73925 | 3.4722 5.5203 | −0.328 | 0.0022 |
| Our DFT code | r2scan+rvv10 | 500 | Pb6Pt2Cl20 | 26.716 | 9 | −118261.74205 | 3.5845 5.5941 | −0.126 | 0.0008 |
| Our DFT code | r2scan+rvv10 | 500 | Pb6Pt2Cl20 | 26.697 | 9 | −118261.74787 | 3.5888 5.6041 | −0.096 | 0.0007 |
| Our DFT code | r2scan+rvv10 | 500 | Pb6Pt2Cl20 | 26.965 | 9 | −118261.64628 | 3.4601 5.4996 | −0.289 | 0.0008 |
| Our DFT code | r2scan+rvv10 | 500 | Pb6Pt2Cl20 | 27.060 | 9 | −118261.64733 | 3.4158 5.4640 | −0.381 | 0.0022 |
| Our DFT code | r2scan+rvv10 | 500 | Pb6Pt2Cl20 | 27.511 | 9 | −118261.40077 | 3.2471 5.3379 | −0.688 | 0.0019 |
| Our DFT code | r2scan+rvv10 | 500 | Pb6Pt2Cl20 | 27.298 | 9 | −118261.41464 | 3.3354 5.4290 | −0.533 | 0.0012 |
| Our DFT code | r2scan+rvv10 | 500 | Pb6Pt2Cl20 | 27.178 | 9 | −118261.41672 | 3.3855 5.4797 | −0.443 | 0.0005 |
| Our DFT code | r2scan+rvv10 | 500 | Pb6Pt2Cl20 | 27.230 | 9 | −118261.15605 | 3.3568 5.4679 | −0.235 | 0.0019 |
| Our DFT code | r2scan+rvv10 | 500 | Pb6Pt2Cl20 | 27.619 | 9 | −118261.16495 | 3.1887 5.3090 | −0.566 | 0.0013 |
| Our DFT code | r2scan+rvv10 | 500 | Pb6Pt2Cl20 | 27.539 | 9 | −118261.16672 | 3.2221 5.3405 | −0.506 | 0.0020 |
| Our DFT code | r2scan+rvv10 | 500 | Pb6Pt2Cl20 | 27.860 | 9 | −118260.90969 | 3.1054 5.2083 | −0.459 | 0.0015 |
| Our DFT code | r2scan+rvv10 | 500 | Pb6Pt2Cl20 | 27.928 | 9 | −118260.91275 | 3.0912 5.1832 | −0.500 | 0.0017 |
| Our DFT code | r2scan+rvv10 | 500 | Pb6Pt2Cl20 | 27.919 | 9 | −118260.91284 | 3.0959 5.1869 | −0.494 | 0.0020 |
| Our DFT code | r2scan+rvv10 | 500 | Pb6Pt2Cl20 | 28.261 | 9 | −118260.68663 | 3.0721 5.0490 | −0.464 | 0.0022 |
| Our DFT code | r2scan+rvv10 | 500 | Pb6Pt2Cl20 | 28.211 | 9 | −118260.70127 | 3.1144 5.0760 | −0.420 | 0.0022 |
| Our DFT code | r2scan+rvv10 | 500 | Pb6Pt2Cl20 | 28.126 | 9 | −118260.70550 | 3.1618 5.1150 | −0.359 | 0.0010 |
| Our DFT code | r2scan+rvv10 | 500 | Pb6Pt2Cl20 | 28.117 | 9 | −118260.70585 | 3.1649 5.1178 | −0.358 | 0.0014 |
| Our DFT code | r2scan+rvv10 | 500 | Pb6Pt2Cl20 | 27.363 | 9 | −118261.29400 | 3.2996 5.4106 | −0.498 | 0.0013 |
| Our DFT code | r2scan+rvv10 | 500 | Pb6Pt2Cl20 | 27.339 | 9 | −118261.29413 | 3.3096 5.4197 | −0.476 | 0.0014 |
| Our DFT code | r2scan+rvv10 | 500 | Pb6Pt2Cl20 | 27.349 | 9 | −118261.29411 | 3.3055 5.4164 | −0.485 | 0.0017 |
| Our DFT code | r2scan+rvv10 | 500 | Pb6Pt2Cl20 | 27.445 | 9 | −118261.23075 | 3.2629 5.3780 | −0.500 | 0.0014 |
